# Thermal expansion and heat capacity: Sn2B2OF8, polymorph S1

The nominal charges in Sn2B2OF8 are Sn +2, B +3, O -2 and F -1.

Thermal expansion and heat capacity of polymorph S1, from harmonic phonons in the learned potential
| At 300 K | Value | Error bar | The bar covers |
| --- | --- | --- | --- |
| Volume expansion, first order (10⁻⁶/K) | 96.8 | ±25.3 | supercell, mesh and strain; the two theories; the potential against DFT |
| Volume expansion, quasi-harmonic over volume (10⁻⁶/K) | 122.0 | ±25.5 | the two theories; the fit's range; the potential against DFT |
| Grüneisen parameter, αBV/Cv | 0.62 | ±0.16 | supercell, mesh and strain; the two theories; the potential against DFT |
| Cp (J/(K mol of atoms)) | 18.42 | ±0.22 | supercell, mesh and strain; the expansion's bar |
| Vibrational entropy (J/(K mol of atoms)) | 23.72 | ±0.37 | supercell, mesh and strain; the potential against DFT |
| Static bulk modulus (GPa) | 14.3 | ±0.4 | supercell, mesh and strain; the potential against DFT |
| Bulk modulus, quasi-harmonic over volume (GPa) | 10.9 | ±0.4 | the fit's range; the potential against DFT |
| Cp (J/(g K)) | 0.561 | ±0.007 | supercell, mesh and strain; the expansion's bar |
| Debye temperature of the hot limit, from the mean square frequency (K) | 990 | not calculated | nothing |

Linear expansion of S1 at 300 K, to first order (10⁻⁶/K)
| Run | Along a | Along b | Along c | Least principal value | Middle | Greatest |
| --- | --- | --- | --- | --- | --- | --- |
| Main | 33.0 | 35.7 | 30.0 | 14.7 | 21.7 | 60.4 |
| Repeated with other settings | 27.2 | 36.7 | 31.1 | 13.1 | 22.6 | 60.2 |

Against temperature
| T (K) | Volume expansion, first order (10⁻⁶/K) | Volume expansion, quasi-harmonic over volume (10⁻⁶/K) | Cp, first order (J/(g K)) | Bulk modulus, quasi-harmonic over volume (GPa) |
| --- | --- | --- | --- | --- |
| 100 | 82.3 | 86.1 | 0.297 | 13.1 |
| 200 | 93.4 | 106.3 | 0.462 | 12.1 |
| 300 | 96.8 | 122.0 | 0.561 | 10.9 |
| 400 | 98.5 | 140.2 | 0.626 | 9.7 |

Sources of the error bar on the first-order volume expansion of S1, added in quadrature
| Source | Arithmetic | Change (10⁻⁶/K) |
| --- | --- | --- |
| supercell, mesh and strain | 95.82 − 96.83 | −1.01 |
| the two theories | 122.05 − 96.83 | 25.22 |
| the potential against DFT | 96.83 × (1.03²/1.04 − 1) | 1.95 |

Limits and warnings
No bar covers anharmonicity beyond the quasi-harmonic level or the functional's error. The test against DFT enters only as overall ratios of the forces in a fixed cell, and strains nothing, so the potential's error can be far over these bars, most of all in the bulk modulus.
With the force constants interpolated between the supercell's own wave vectors, S1 has imaginary modes down to 0.30i THz, which are left out of any sum that meets them. At q = (−1/15, 1/15, 1/15) in the conventional cell's reciprocal axes, interpolation gives 0.30i THz, and a supercell that holds that wave vector gives 0.27 THz. So that mode is an artefact of the interpolation.
In S1 44% of the rms force at 600 K isn't harmonic, so its values at that temperature and above are rough.
No separate long-range electric term is added to the phonons, so the splitting of longitudinal from transverse optical modes is missing at Γ and rough near it.
Values above room temperature assume that the phase survives.

Wall time and hardware
The relaxation and the phonons at rest, under strain and at each volume, with their tests, in the learned potential, for S1 (13 atoms in the cell): 68 s on one H100 and 20 CPU cores, both shared with up to five other calculations.
